# A search for the first reaction for F3-1: Sr5Ti9Hg3PbO27

Its self-consistent runs, the preliminary ones and those for corrections included. Energies and band edges depend on the cutoff and k-points, and different programs and functionals share no zero
| Program | Functional | Cutoff (eV) | Cell | Å³/atom | k-points | Energy (eV) | Pressure (GPa) | Largest force (eV/Å) |
| --- | --- | --- | --- | --- | --- | --- | --- | --- |
| VASP | r2scan+rvv10 (spin) | 500 | Hg4O4 | 16.745 | 16 | −221.33204 |  | 0.0650 |
| VASP | r2scan+rvv10 | 600 | Hg4O4 | 16.084 | 10 | −221.40338 | 0.040 | 0.0021 |
| VASP | r2scan+rvv10 | 600 | Hg4O4 | 16.084 | 36 | −221.39152 | 0.082 | 0.0040 |
| VASP | r2scan+rvv10 (spin) | 500 | Ti4O8 | 10.222 | 16 | −146.40333 |  | 0.0331 |
| VASP | r2scan+rvv10 | 600 | Ti4O8 | 10.145 | 12 | −146.45188 | 0.024 | 0.0081 |
| VASP | r2scan+rvv10 | 600 | Ti4O8 | 10.145 | 39 | −146.45347 | 0.033 | 0.0082 |
| VASP | r2scan+rvv10 (spin) | 500 | Ti6Pb2O14 | 12.158 | 10 | −348.07839 |  | 0.0840 |
| VASP | r2scan+rvv10 | 600 | Ti6Pb2O14 | 12.046 | 6 | −348.16093 | 0.039 | 0.0186 |
| VASP | r2scan+rvv10 | 600 | Ti6Pb2O14 | 12.046 | 28 | −348.16298 | 0.028 | 0.0180 |
| VASP | r2scan+rvv10 (spin) | 500 | Sr2Ti2O6 | 11.924 | 12 | −138.81966 |  | 0.0113 |
| VASP | r2scan+rvv10 | 600 | Sr2Ti2O6 | 11.824 | 6 | −138.82497 | 0.016 | 0.0024 |
| VASP | r2scan+rvv10 | 600 | Sr2Ti2O6 | 11.824 | 27 | −138.84486 | −0.049 | 0.0079 |
| VASP | r2scan+rvv10 (spin) | 500 | Ti2O4 | 10.403 | 15 | −73.14892 |  | 0.0108 |
| VASP | r2scan+rvv10 | 600 | Ti2O4 | 10.331 | 12 | −73.17050 | 0.100 | 0.0048 |
| VASP | r2scan+rvv10 | 600 | Ti2O4 | 10.331 | 42 | −73.17343 | 0.074 | 0.0068 |
| VASP | r2scan+rvv10 | 600 | O1H2 | 650.000 | 1 | −15.06425 | −0.002 | 0.0013 |
| VASP | r2scan+rvv10 | 600 | O1H2 | 650.000 | 1 | −15.06427 | −0.002 | 0.0012 |
| VASP | r2scan+rvv10 (spin) | 500 | H24O12 | 7.553 | 6 | −189.25167 |  | 0.1471 |
| VASP | r2scan+rvv10 | 600 | H24O12 | 7.623 | 6 | −189.36414 | 0.038 | 0.0126 |
| VASP | r2scan+rvv10 | 600 | H24O12 | 7.623 | 16 | −189.36403 | −0.232 | 0.0126 |
| VASP | r2scan+rvv10 (spin) | 500 | H24O12 | 7.799 | 6 | −189.14530 |  | 0.1302 |
| VASP | r2scan+rvv10 | 600 | H24O12 | 7.701 | 6 | −189.29033 | 0.054 | 0.0072 |
| VASP | r2scan+rvv10 | 600 | H24O12 | 7.701 | 18 | −189.29000 | −0.189 | 0.0077 |
| VASP | r2scan+rvv10 (spin) | 500 | H8O4 | 6.227 | 12 | −63.04217 |  | 0.1829 |
| VASP | r2scan+rvv10 | 600 | H8O4 | 6.064 | 12 | −63.09340 | 0.126 | 0.0226 |
| VASP | r2scan+rvv10 | 600 | H8O4 | 6.064 | 40 | −63.09294 | −0.169 | 0.0225 |
| VASP | r2scan+rvv10 (spin) | 500 | Hg4H8O8 | 12.468 | 8 | −283.68464 |  | 0.2090 |
| VASP | r2scan+rvv10 | 600 | Hg4H8O8 | 11.104 | 8 | −284.10365 | 0.046 | 0.0239 |
| VASP | r2scan+rvv10 | 600 | Hg4H8O8 | 11.109 | 8 | −284.11021 | 0.003 | 0.0036 |
| VASP | r2scan+rvv10 | 600 | Hg4H8O8 | 11.109 | 26 | −284.10898 | −0.074 | 0.0022 |
| VASP | r2scan+rvv10 (spin) | 500 | Sr1Ti1O3 | 11.953 | 10 | −69.40312 |  | 0.0000 |
| VASP | r2scan+rvv10 | 600 | Sr1Ti1O3 | 11.838 | 8 | −69.41025 | 0.042 | 0.0000 |
| VASP | r2scan+rvv10 | 600 | Sr1Ti1O3 | 11.838 | 28 | −69.42068 | −0.004 | 0.0000 |
